# Searches of neighbouring compositions: TaVAu2O6

DFT here is VASP in r²SCAN+rVV10. “The potential” is a learned interatomic potential.

Ta2V2Au2O11, as DFT relaxed it:
P-1; a 3.716, b 7.931, c 9.742, α 108.2, β 99.9, γ 103.5
Ta 2i 0.813 0.748 0.866
V 2i 0.608 0.320 0.884
Au 2i 0.571 0.671 0.465
O 2i 0.455 0.109 0.778
O 2i 0.613 0.444 0.760
O 2i 0.742 0.768 0.686
O 1a 0.000 0.000 0.000
O 2i 0.316 0.712 0.911
O 2i 0.843 0.639 0.052
Ta has 4 O at 1.79–1.95 Å; V has 2 O at 1.57–1.78 Å, not counting any longer bonds; Au has 2 O at 1.97–2.01 Å.
These counts stop at a tight bond cutoff, and leave out longer Ta–O and V–O bonds that the coordinates give.

The relaxation of Ta2V2Au2O11 on the coarser k-mesh, printed by the script:
step   energy/eV  volume/Å³  force/(eV/Å)  pressure/GPa  cycles
   1  -333.42203    257.126         0.677         -0.01      16
   2  -333.40967     252.07        0.6382         1.232      13
   3  -333.44139    255.934        0.0432        -0.028      14
   4  -333.44149    255.955        0.0207        -0.086      13
   5  -333.44181    255.729        0.0181         0.053      13

VASP's OSZICAR for Ta2V2Au2O11, on the final 7×3×3 k-mesh:
       N       E                     dE             d eps       ncg     rms          rms(c)
DAV:   1    -0.336614651812E+03   -0.33661E+03   -0.97130E+00 11600   0.540E+01    0.530E+01
DAV:   2    -0.338964852325E+03   -0.23502E+01   -0.22400E+01 12048   0.722E+01    0.436E+01
DAV:   3    -0.337271655902E+03    0.16932E+01   -0.70096E+01 11824   0.137E+02    0.286E+01
DAV:   4    -0.335252287528E+03    0.20194E+01   -0.29340E+00 12208   0.165E+01    0.976E+00
DAV:   5    -0.333792717693E+03    0.14596E+01   -0.79193E-01 11904   0.223E+01    0.395E+00
DAV:   6    -0.333634058194E+03    0.15866E+00   -0.40454E-01 12632   0.702E+00    0.316E+00
DAV:   7    -0.333570811512E+03    0.63247E-01   -0.54112E-02 12448   0.276E+00    0.230E+00
DAV:   8    -0.333434400014E+03    0.13641E+00   -0.32333E-01 11880   0.976E+00    0.932E-01
DAV:   9    -0.333445039839E+03   -0.10640E-01   -0.90013E-02 11696   0.211E+00    0.691E-01
DAV:  10    -0.333446012805E+03   -0.97297E-03   -0.82002E-03 12760   0.970E-01    0.558E-01
DAV:  11    -0.333441752975E+03    0.42598E-02   -0.34548E-02 11520   0.300E+00    0.320E-01
DAV:  12    -0.333441652609E+03    0.10037E-03   -0.59819E-03 12128   0.553E-01    0.249E-01
DAV:  13    -0.333440817218E+03    0.83539E-03   -0.32246E-03 12016   0.959E-01    0.109E-01
DAV:  14    -0.333440815708E+03    0.15099E-05   -0.49443E-04 11584   0.238E-01    0.552E-02
DAV:  15    -0.333440810884E+03    0.48242E-05   -0.80496E-05  9352   0.138E-01    0.342E-02
DAV:  16    -0.333440806527E+03    0.43565E-05   -0.15200E-05  5984   0.505E-02
   1 F= -.33344081E+03 E0= -.33344081E+03  d E =-.911573E-53

TaV3Au4O12, as DFT relaxed it:
P21; a 10.186, b 4.979, c 10.323, α 90.0, β 110.8, γ 90.0
Ta 2a 0.227 0.296 0.851
V 2a 0.282 0.802 0.639
V 2a 0.100 0.313 0.465
V 2a 0.397 0.794 0.042
Au 2a 0.189 0.143 0.182
Au 2a 0.429 0.140 0.440
Au 2a 0.311 0.641 0.320
Au 2a 0.074 0.646 0.060
O 2a 0.434 0.679 0.200
O 2a 0.558 0.184 0.330
O 2a 0.305 0.092 0.050
O 2a 0.203 0.603 0.454
O 2a 0.195 0.478 0.679
O 2a 0.303 0.957 0.803
O 2a 0.439 0.453 0.950
O 2a 0.948 0.683 0.169
O 2a 0.072 0.194 0.309
O 2a 0.059 0.976 0.551
O 2a 0.291 0.099 0.543
O 2a 0.215 0.612 0.962
Ta has 5 O at 1.81–2.17 Å, not counting any longer bonds; V has 3 or 4 O at 1.64–1.97 Å; Au has 2 O at 1.99–2.12 Å.
These counts stop at a tight bond cutoff, and leave out longer Ta–O and V–O bonds that the coordinates give.

The relaxation of TaV3Au4O12 on the coarser k-mesh, printed by the script:
step   energy/eV  volume/Å³  force/(eV/Å)  pressure/GPa  cycles
   1  -803.84279    485.071        0.3591         0.829      16
   2  -803.89886    489.406        0.0845         0.032      13
   3  -803.90235    489.678        0.0655        -0.129      14
   4  -803.90645    489.392        0.0102        -0.077      17

VASP's OSZICAR for TaV3Au4O12, on the final 5×3×3 k-mesh:
       N       E                     dE             d eps       ncg     rms          rms(c)
DAV:   1    -0.803992972622E+03   -0.80399E+03   -0.10173E+01 11680   0.236E+01    0.468E+01
DAV:   2    -0.804076024392E+03   -0.83052E-01   -0.13664E+00 13872   0.180E+01    0.373E+01
DAV:   3    -0.812813146307E+03   -0.87371E+01   -0.49625E+00 14120   0.456E+01    0.376E+01
DAV:   4    -0.804918028733E+03    0.78951E+01   -0.10747E+01 12080   0.863E+01    0.172E+01
DAV:   5    -0.804244043070E+03    0.67399E+00   -0.22219E+00 13688   0.143E+01    0.464E+00
DAV:   6    -0.804080722108E+03    0.16332E+00   -0.33470E-01 13624   0.665E+00    0.343E+00
DAV:   7    -0.804011819010E+03    0.68903E-01   -0.70500E-02 14160   0.280E+00    0.280E+00
DAV:   8    -0.803929301524E+03    0.82517E-01   -0.25936E-02 14096   0.264E+00    0.178E+00
DAV:   9    -0.803893173112E+03    0.36128E-01   -0.30201E-02 14088   0.246E+00    0.978E-01
DAV:  10    -0.803884048345E+03    0.91248E-02   -0.15172E-02 14080   0.139E+00    0.583E-01
DAV:  11    -0.803888723325E+03   -0.46750E-02   -0.40793E-03 12896   0.100E+00    0.716E-01
DAV:  12    -0.803881915185E+03    0.68081E-02   -0.17438E-03 12960   0.108E+00    0.329E-01
DAV:  13    -0.803880337728E+03    0.15775E-02   -0.46403E-03 13800   0.102E+00    0.978E-02
DAV:  14    -0.803880554658E+03   -0.21693E-03   -0.26826E-03 13720   0.316E-01    0.712E-02
DAV:  15    -0.803880560698E+03   -0.60405E-05   -0.16798E-04 11992   0.692E-02    0.643E-02
DAV:  16    -0.803880570231E+03   -0.95332E-05   -0.15723E-05  5984   0.795E-02
   1 F= -.80388057E+03 E0= -.80388057E+03  d E =-.209212E-26

V2O5, as DFT relaxed it:
Pmmn (origin choice 1); a 3.535, b 11.566, c 4.216, α 90.0, β 90.0, γ 90.0
V 4e 0.000 0.148 0.889
O 2a 0.000 0.000 0.994
O 4e 0.000 0.147 0.514
O 4e 0.500 0.181 0.997
V has 4 O at 1.58–1.87 Å.
These counts stop at a tight bond cutoff, and leave out longer V–O bonds that the coordinates give.

The relaxation of V2O5 on the coarser k-mesh, printed by the script:
step   energy/eV  volume/Å³  force/(eV/Å)  pressure/GPa  cycles
   1  -155.85503    175.729        0.9727        -3.795      15
   2  -155.86744    172.226        0.9131        -2.749      12
   3  -155.90783     172.54        0.1342        -0.493      11
   4   -155.9095    172.881        0.0607         0.057      11
   5  -155.90987    172.377        0.0051         0.055      11

VASP's OSZICAR for V2O5, on the final 7×6×2 k-mesh:
       N       E                     dE             d eps       ncg     rms          rms(c)
DAV:   1    -0.158293320621E+03   -0.15829E+03   -0.44968E+00  8780   0.592E+01    0.116E+01
DAV:   2    -0.159084954374E+03   -0.79163E+00   -0.77869E+00  9096   0.842E+01    0.171E+01
DAV:   3    -0.155965302990E+03    0.31197E+01   -0.21821E+00  8944   0.608E+01    0.175E+00
DAV:   4    -0.155945414629E+03    0.19888E-01   -0.48983E-01  8976   0.554E+00    0.153E+00
DAV:   5    -0.155911216291E+03    0.34198E-01   -0.35979E-02  9376   0.473E+00    0.421E-01
DAV:   6    -0.155918951176E+03   -0.77349E-02   -0.24174E-02  9376   0.313E+00    0.796E-01
DAV:   7    -0.155912242016E+03    0.67092E-02   -0.54969E-03  9200   0.227E+00    0.275E-01
DAV:   8    -0.155912257833E+03   -0.15816E-04   -0.10601E-03  8968   0.288E-01    0.193E-01
DAV:   9    -0.155912002746E+03    0.25509E-03   -0.26184E-04  8952   0.332E-01    0.113E-01
DAV:  10    -0.155911957959E+03    0.44787E-04   -0.56697E-05  8016   0.788E-02    0.893E-02
DAV:  11    -0.155911885441E+03    0.72518E-04   -0.10353E-04  8692   0.197E-01    0.266E-02
DAV:  12    -0.155911882154E+03    0.32869E-05   -0.13559E-05  5040   0.464E-02
   1 F= -.15591188E+03 E0= -.15591188E+03  d E =-.622957E-29

The lowest states of the two searches for TaV2Au3O9, in the potential:
group  atoms  Å³/atom  meV/atom
P-1       30    14.02       0.0
P1        30    13.92       0.3
P1        30    13.89       1.5
P-1       30    13.96       2.2
P1        30    13.95       2.8
P1        30    13.94       3.6
P1        30    13.92       5.7
P1        30    13.91       6.0
P1        30    13.85       6.0
P1        30    13.88       7.4
P1        30    13.91       8.0
P-1       30    13.79       8.7

The lowest of them:
P-1; a 7.064, b 8.630, c 8.686, α 61.7, β 67.9, γ 68.6
Ta 2i 0.998 0.675 0.315
V 2i 0.370 0.702 0.978
V 2i 0.306 0.001 0.636
Au 2i 0.496 0.700 0.313
Au 2i 0.844 0.669 0.991
Au 2i 0.186 0.661 0.663
O 2i 0.634 0.590 0.951
O 2i 0.035 0.575 0.572
O 2i 0.050 0.718 0.068
O 2i 0.307 0.640 0.233
O 2i 0.334 0.755 0.748
O 2i 0.692 0.771 0.375
O 2i 0.965 0.920 0.304
O 2i 0.364 0.915 0.906
O 2i 0.364 0.038 0.421
Ta has 6 O at 1.91–2.06 Å; V has 4 O at 1.63–1.93 Å; Au has 2 O at 2.01–2.05 Å; V–V contacts of 2.88 Å.
These counts stop at a tight bond cutoff, and leave out longer V–O bonds that the coordinates give.

The lowest states of the two searches for Ta2VAu3O9, in the potential:
group  atoms  Å³/atom  meV/atom
Cm        15    14.63       0.0
P1        30    14.81       4.8
P1        30    14.74       5.5
P1        60    14.68       6.0
P1        30    14.65       6.9
P1        30    14.65       6.9
P1        30    14.71       7.1
P1        15    14.53       8.5
P1        30    14.74       9.2
P1        15    14.47      10.4
P1        30    14.73      12.8
Pm        30    14.60      14.1

The lowest of them:
Cm; a 5.397, b 9.285, c 9.012, α 90.0, β 103.6, γ 90.0
Ta 4b 0.386 0.828 0.888
V 2a 0.664 0.000 0.235
Au 4b 0.595 0.830 0.523
Au 2a 0.114 0.000 0.523
O 4b 0.642 0.801 0.753
O 4b 0.542 0.851 0.297
O 4b 0.634 0.301 0.004
O 2a 0.257 0.000 0.759
O 2a 0.985 0.000 0.294
O 2a 0.544 0.000 0.017
Ta has 6 O at 1.91–2.06 Å; V has 4 O at 1.69–1.91 Å; Au has 2 O at 2.00–2.08 Å.

The lowest states of the two searches for Ta2V2Au2O11, in the potential:
group  atoms  Å³/atom  meV/atom
P-1       17    15.12       0.0
C2        17    14.60       0.2
P1        34    14.80      13.3
Cm        17    14.84      13.4
Pm        34    14.96      13.6
P1        34    14.04      13.8
P-1       17    13.38      24.4
P1        17    12.57      25.9
P1        17    12.84      26.6
P1        17    12.39      31.3
P1        17    12.46      32.7
P1        34    15.02      34.1

The lowest of them:
P-1; a 3.733, b 7.951, c 9.738, α 66.8, β 79.7, γ 76.4
Ta 2i 0.936 0.252 0.867
V 2i 0.715 0.675 0.886
Au 2i 0.102 0.328 0.466
O 2i 0.660 0.886 0.778
O 2i 0.835 0.555 0.760
O 2i 0.031 0.232 0.687
O 1a 0.000 0.000 0.000
O 2i 0.398 0.287 0.910
O 2i 0.795 0.363 0.049
Ta has 4 O at 1.79–1.95 Å; V has 2 O at 1.58–1.78 Å, not counting any longer bonds; Au has 2 O at 1.97–2.01 Å.
These counts stop at a tight bond cutoff, and leave out longer Ta–O and V–O bonds that the coordinates give.

The lowest states of the two searches for TaVAu4O7, in the potential:
group  atoms  Å³/atom  meV/atom
P-1       26    13.71       0.0
P1        52    14.47       2.2
P-1       52    13.99       3.8
P1        52    14.49       4.4
P1        26    13.70       4.7
P1        52    14.41       5.2
P-1       26    13.53       5.2
P-1       26    13.53       5.3
P1        52    14.36       6.1
P1        26    14.58       6.3
Cm        26    13.44       8.3
P1        52    14.21      10.4

The lowest of them:
P-1; a 3.919, b 6.098, c 15.218, α 99.7, β 96.0, γ 90.1
Ta 2i 0.730 0.642 0.827
V 2i 0.557 0.126 0.787
Au 2i 0.461 0.215 0.411
Au 1b 0.000 0.000 0.500
Au 1e 0.500 0.500 0.000
Au 1a 0.000 0.000 0.000
Au 2i 0.537 0.289 0.588
Au 1g 0.000 0.500 0.500
O 2i 0.132 0.313 0.031
O 2i 0.636 0.356 0.727
O 2i 0.369 0.162 0.272
O 2i 0.149 0.120 0.784
O 2i 0.190 0.642 0.820
O 2i 0.653 0.368 0.883
O 2i 0.316 0.033 0.113
Ta has 7 O at 1.82–2.15 Å; V has 4 O at 1.60–1.90 Å; Au has 1 to 10 O at 1.95–4.77 Å.
The count for V stops at a tight bond cutoff, and leaves out a longer bond. The high counts for Au are of unbonded contacts.

The lowest states of the two searches for TaV3Au4O12, in the potential:
group  atoms  Å³/atom  meV/atom
P21       40    12.13       0.0
P1        20    12.13       0.1
P1        40    12.13       0.7
P1        40    12.13       0.9
Pc        40    12.12       1.7
P1        20    12.55       5.7
C2        40    13.15      27.5
Cc        40    13.03      31.1
P-1       40    13.10      31.8
C2        20    13.05      32.3
P1        40    13.12      32.4
P-1       40    13.02      32.6

The lowest of them:
P21; a 10.170, b 4.975, c 10.273, α 90.0, β 111.0, γ 90.0
Ta 2a 0.226 0.798 0.851
V 2a 0.282 0.305 0.640
V 2a 0.100 0.818 0.466
V 2a 0.397 0.296 0.040
Au 2a 0.189 0.640 0.183
Au 2a 0.430 0.638 0.440
Au 2a 0.312 0.138 0.319
Au 2a 0.074 0.143 0.061
O 2a 0.433 0.179 0.199
O 2a 0.559 0.684 0.330
O 2a 0.303 0.593 0.051
O 2a 0.204 0.106 0.453
O 2a 0.193 0.975 0.677
O 2a 0.305 0.456 0.808
O 2a 0.437 0.955 0.949
O 2a 0.949 0.181 0.169
O 2a 0.074 0.694 0.310
O 2a 0.062 0.476 0.554
O 2a 0.293 0.600 0.544
O 2a 0.212 0.111 0.962
Ta has 5 O at 1.81–2.16 Å, not counting any longer bonds; V has 3 or 4 O at 1.64–1.98 Å; Au has 2 O at 1.98–2.09 Å.
These counts stop at a tight bond cutoff, and leave out longer Ta–O and V–O bonds that the coordinates give.

The lowest states of the two searches for Ta3VAu4O12, in the potential:
group  atoms  Å³/atom  meV/atom
P21/m     40    13.98       0.0
C2/m      40    14.00       0.6
P-1       40    13.95       1.1
P-1       40    13.98       1.2
P-1       40    13.97       1.2
P-1       40    13.96       1.7
P-1       40    13.97       1.7
P-1       40    13.96       1.9
Cm        20    13.91       2.2
Cm        20    13.91       2.2
C2/m      40    13.97       2.7
P1        40    14.06       4.0

The lowest of them:
P21/m; a 7.070, b 8.465, c 9.348, α 90.0, β 91.3, γ 90.0
Ta 4f 0.994 0.047 0.258
Ta 2e 0.216 0.750 0.008
V 2e 0.786 0.750 0.498
Au 4f 0.495 0.076 0.253
Au 2e 0.707 0.750 0.983
Au 2e 0.306 0.750 0.513
O 2e 0.457 0.750 0.075
O 2e 0.567 0.750 0.435
O 2e 0.954 0.750 0.878
O 2e 0.055 0.750 0.615
O 4f 0.751 0.084 0.152
O 4f 0.244 0.090 0.357
O 4f 0.896 0.596 0.384
O 4f 0.105 0.587 0.124
Ta has 5 or 6 O at 1.80–2.17 Å, not counting any longer bonds; V has 5 O at 1.65–1.93 Å, not counting any longer bonds; Au has 2 O at 1.98–2.06 Å.
These counts stop at a tight bond cutoff, and leave out longer Ta–O bonds that the coordinates give.
